# Tests for magnetic moments: Hf8GaMo4

Hf8GaMo4 is treated as an alloy, with no charges.

Our DFT code, spin-polarised r²SCAN, polymorph F1 (state F1-1), seeded moments: parallel (some lines and columns)
Crystal: 26 atoms, lattice volume = 509.432 Å³
Starting moments: Σ|m| = 26 μB on 26 of 26 sites
SCF iter   1: F=-298116.225743 eV  dr2=1.05e3  M=7.016 μB ∫|m|=7.016 μB
SCF iter   2: F=-298889.984535 eV  dr2=1.89e2  M=3.724 μB ∫|m|=3.734 μB
SCF iter  11: F=-299053.779285 eV  dr2=6.53e-4  M=0.069 μB ∫|m|=0.196 μB
SCF iter  21: F=-299053.778713 eV  dr2=1.14e-9  M=-0.000 μB ∫|m|=0.001 μB
SCF converged after 21 iterations
Magnetization: -0.0003 μB (276.9999 up, 277.0001 down)
Absolute magnetization: 0.0005 μB (∫|ρ↑−ρ↓|, with the PAW one-centre terms)
E sigma→0 (E₀):  -299053.732680 eV

Our DFT code, spin-polarised r²SCAN, polymorph F1 (state F1-1), seeded moments: opposed 1 (some lines and columns)
Crystal: 26 atoms, lattice volume = 509.432 Å³
Starting moments: Σ|m| = 26 μB on 26 of 26 sites
SCF iter   1: F=-298111.329500 eV  dr2=1.06e3  M=-0.248 μB ∫|m|=5.184 μB
SCF iter   2: F=-298895.413109 eV  dr2=1.83e2  M=-0.442 μB ∫|m|=4.577 μB
SCF iter  11: F=-299053.779173 eV  dr2=9.04e-4  M=0.003 μB ∫|m|=0.162 μB
SCF iter  20: F=-299053.778713 eV  dr2=5.57e-9  M=-0.000 μB ∫|m|=0.000 μB
SCF converged after 20 iterations
Magnetization: -0.0000 μB (277.0000 up, 277.0000 down)
Absolute magnetization: 0.0005 μB (∫|ρ↑−ρ↓|, with the PAW one-centre terms)
E sigma→0 (E₀):  -299053.732681 eV

Our DFT code, spin-polarised r²SCAN, polymorph F1 (state F1-1), seeded moments: opposed 2 (some lines and columns)
Crystal: 26 atoms, lattice volume = 509.432 Å³
Starting moments: Σ|m| = 26 μB on 26 of 26 sites
SCF iter   1: F=-298111.936151 eV  dr2=1.06e3  M=0.086 μB ∫|m|=5.038 μB
SCF iter   2: F=-298895.020443 eV  dr2=1.83e2  M=0.395 μB ∫|m|=4.569 μB
SCF iter  11: F=-299053.778387 eV  dr2=2.38e-4  M=-0.016 μB ∫|m|=0.383 μB
SCF iter  21: F=-299053.778713 eV  dr2=4.52e-10  M=0.000 μB ∫|m|=0.000 μB
SCF converged after 21 iterations
Magnetization: 0.0000 μB (277.0000 up, 277.0000 down)
Absolute magnetization: 0.0003 μB (∫|ρ↑−ρ↓|, with the PAW one-centre terms)
E sigma→0 (E₀):  -299053.732680 eV

Fixed total moments in r²SCAN, polymorph F1 (state F1-1)
M (μB a cell)  E (eV)         above M = 0 (meV a cell)
0.65           -299053.72676  5.92
1.3            -299053.70871  23.97
2.6            -299053.63463  98.05
5.2            -299053.31567  417.01
10.4           -299052.056    1676.68

Our DFT code, spin-polarised r²SCAN, polymorph F2 (state F2-1), seeded moments: parallel (some lines and columns)
Crystal: 26 atoms, lattice volume = 494.842 Å³
Starting moments: Σ|m| = 26 μB on 26 of 26 sites
SCF iter   1: F=-298232.249878 eV  dr2=8.95e2  M=6.163 μB ∫|m|=6.164 μB
SCF iter   2: F=-298902.803016 eV  dr2=1.66e2  M=4.904 μB ∫|m|=4.907 μB
SCF iter  12: F=-299053.373132 eV  dr2=3.55e-4  M=0.082 μB ∫|m|=0.104 μB
SCF iter  22: F=-299053.373463 eV  dr2=4.24e-10  M=0.000 μB ∫|m|=0.000 μB
SCF converged after 22 iterations
Magnetization: 0.0002 μB (277.0001 up, 276.9999 down)
Absolute magnetization: 0.0002 μB (∫|ρ↑−ρ↓|, with the PAW one-centre terms)
E sigma→0 (E₀):  -299053.306307 eV

Our DFT code, spin-polarised r²SCAN, polymorph F2 (state F2-1), seeded moments: opposed 1 (some lines and columns)
Crystal: 26 atoms, lattice volume = 494.842 Å³
Starting moments: Σ|m| = 26 μB on 26 of 26 sites
SCF iter   1: F=-298228.176139 eV  dr2=9.00e2  M=0.001 μB ∫|m|=4.598 μB
SCF iter   2: F=-298903.018884 eV  dr2=1.65e2  M=0.002 μB ∫|m|=4.668 μB
SCF iter  11: F=-299053.372719 eV  dr2=2.33e-4  M=0.006 μB ∫|m|=0.251 μB
SCF iter  20: F=-299053.373463 eV  dr2=1.15e-9  M=0.000 μB ∫|m|=0.001 μB
SCF converged after 20 iterations
Magnetization: 0.0000 μB (277.0000 up, 277.0000 down)
Absolute magnetization: 0.0007 μB (∫|ρ↑−ρ↓|, with the PAW one-centre terms)
E sigma→0 (E₀):  -299053.306307 eV

Our DFT code, spin-polarised r²SCAN, polymorph F2 (state F2-1), seeded moments: opposed 2 (some lines and columns)
Crystal: 26 atoms, lattice volume = 494.842 Å³
Starting moments: Σ|m| = 26 μB on 26 of 26 sites
SCF iter   1: F=-298232.131619 eV  dr2=8.96e2  M=0.130 μB ∫|m|=5.324 μB
SCF iter   2: F=-298901.025038 eV  dr2=1.67e2  M=0.256 μB ∫|m|=4.567 μB
SCF iter  11: F=-299053.372455 eV  dr2=2.43e-4  M=-0.075 μB ∫|m|=0.275 μB
SCF iter  21: F=-299053.373463 eV  dr2=2.36e-10  M=0.000 μB ∫|m|=0.000 μB
SCF converged after 21 iterations
Magnetization: 0.0001 μB (277.0001 up, 276.9999 down)
Absolute magnetization: 0.0002 μB (∫|ρ↑−ρ↓|, with the PAW one-centre terms)
E sigma→0 (E₀):  -299053.306307 eV

Fixed total moments in r²SCAN, polymorph F2 (state F2-1)
M (μB a cell)  E (eV)         above M = 0 (meV a cell)
0.65           -299053.30496  1.35
1.3            -299053.29976  6.55
2.6            -299053.26866  37.65
5.2            -299053.08347  222.83
10.4           -299052.17634  1129.97

Our DFT code, spin-polarised r²SCAN, polymorph S5, seeded moments: parallel (some lines and columns)
Crystal: 39 atoms, lattice volume = 746.481 Å³
Starting moments: Σ|m| = 39 μB on 39 of 39 sites
SCF iter   1: F=-447308.440764 eV  dr2=1.41e3  M=8.477 μB ∫|m|=8.482 μB
SCF iter   2: F=-448268.359980 eV  dr2=3.47e2  M=6.499 μB ∫|m|=6.515 μB
SCF iter  12: F=-448580.508877 eV  dr2=1.48e-4  M=-0.021 μB ∫|m|=0.189 μB
SCF iter  22: F=-448580.510994 eV  dr2=4.68e-10  M=0.000 μB ∫|m|=0.001 μB
SCF converged after 22 iterations
Magnetization: 0.0001 μB (415.5000 up, 415.5000 down)
Absolute magnetization: 0.0007 μB (∫|ρ↑−ρ↓|, with the PAW one-centre terms)
E sigma→0 (E₀):  -448580.419155 eV

Our DFT code, spin-polarised r²SCAN, polymorph S5, seeded moments: opposed 1 (some lines and columns)
Crystal: 39 atoms, lattice volume = 746.481 Å³
Starting moments: Σ|m| = 39 μB on 39 of 39 sites
SCF iter   1: F=-447304.334646 eV  dr2=1.42e3  M=0.746 μB ∫|m|=7.097 μB
SCF iter   2: F=-448281.602684 eV  dr2=3.33e2  M=0.477 μB ∫|m|=6.961 μB
SCF iter  10: F=-448580.504804 eV  dr2=2.08e-3  M=0.043 μB ∫|m|=0.696 μB
SCF iter  19: F=-448580.510994 eV  dr2=2.71e-8  M=-0.000 μB ∫|m|=0.001 μB
SCF converged after 19 iterations
Magnetization: -0.0002 μB (415.4999 up, 415.5001 down)
Absolute magnetization: 0.0007 μB (∫|ρ↑−ρ↓|, with the PAW one-centre terms)
E sigma→0 (E₀):  -448580.419155 eV

Our DFT code, spin-polarised r²SCAN, polymorph S5, seeded moments: opposed 2 (some lines and columns)
Crystal: 39 atoms, lattice volume = 746.481 Å³
Starting moments: Σ|m| = 39 μB on 39 of 39 sites
SCF iter   1: F=-447304.740763 eV  dr2=1.42e3  M=1.129 μB ∫|m|=7.113 μB
SCF iter   2: F=-448280.625821 eV  dr2=3.34e2  M=1.015 μB ∫|m|=6.915 μB
SCF iter  12: F=-448580.509244 eV  dr2=2.08e-4  M=0.018 μB ∫|m|=0.531 μB
SCF iter  22: F=-448580.510994 eV  dr2=1.73e-9  M=0.000 μB ∫|m|=0.001 μB
SCF converged after 22 iterations
Magnetization: 0.0001 μB (415.5000 up, 415.5000 down)
Absolute magnetization: 0.0007 μB (∫|ρ↑−ρ↓|, with the PAW one-centre terms)
E sigma→0 (E₀):  -448580.419155 eV

Fixed total moments in r²SCAN, polymorph S5
M (μB a cell)  E (eV)         above M = 0 (meV a cell)
0.97           -448580.41549  3.66
1.95           -448580.40257  16.59
3.9            -448580.33957  79.58
7.8            -448580.06349  355.67
15.6           -448578.69029  1728.87
